# Thermal conductivity of the lattice: ZnSb12O19, polymorph S153

The nominal charges in ZnSb12O19 are Zn +2, Sb +3 and O -2.

Thermal conductivity of the lattice of polymorph S153, from three-phonon and isotope scattering in the learned potential (phono3py, relaxation times, with the terms between branches)
| T (K) | Mean over directions (W/(m K)) | Share from coherence between branches |
| --- | --- | --- |
| 100 | 0.494 | 27% |
| 200 | 0.444 | 57% |
| 300 | 0.473 | 72% |
| 600 | 0.541 | 86% |
| 900 | 0.584 | 91% |

At 300 K, in W/(m K)
| Mean | Error bar | Along a | Along b | Along c | Mean with 30 nm grains |
| --- | --- | --- | --- | --- | --- |
| 0.47 | ±0.11 | 0.539 | 0.437 | 0.441 | 0.457 |

Sources of the error bar of S153, added in quadrature
| Source | Arithmetic | Change (W/(m K)) |
| --- | --- | --- |
| Mesh, carried on to an endless one | (0.473 − 0.427)/(∛(90/32) − 1) | 0.112 |
| Range of the constants | 0.422 − 0.427 | −0.005 |

Diffusivity κ/C and effusivity √(κC) of S153, from the mean conductivity and the harmonic heat capacity
| T (K) | κ (W/(m K)) | C (MJ/(m³ K)) | Diffusivity (mm²/s) | Effusivity (W √s/(m² K)) |
| --- | --- | --- | --- | --- |
| 100 | 0.494 | 0.995 | 0.496 | 700 |
| 300 | 0.473 | 1.89 | 0.250 | 950 |
| 600 | 0.541 | 2.22 | 0.244 | 1100 |

The modes of S153 at 300 K, with medians weighted by the heat carried as particles
| Median frequency (THz) | Speed (km/s) | Lifetime (ps) | Mean free path (nm) |
| --- | --- | --- | --- |
| 0.9 | 0.96 | 2.2 | 2.0 |

Anharmonicity of S153
| T (K) | Width ÷ frequency, capped at 100%, mean by heat capacity | Heat capacity in overdamped modes | Anharmonic share of the rms force |
| --- | --- | --- | --- |
| 100 | 1.6% | 0.0% | 20% |
| 300 | 4.3% | 0.0% | 28% |
| 600 | 8.2% | 0.0% | 41% |

Limits and warnings
The bar is the mean's alone, and covers the mesh and the range of the third-order constants, but those constants weren't tested against DFT for S153. It doesn't cover the harmonic supercell's size, four-phonon scattering, the shift of frequencies with temperature or defects, which may matter more.
In S153 41% of the rms force at 600 K isn't harmonic, so its values at that temperature and above are rough.
No separate long-range electric term is added to the phonons, so the splitting of longitudinal from transverse optical modes is missing at Γ and rough near it.
The values are for a perfect crystal, and assume that the phase survives at each temperature.

Wall time and hardware
The test of anharmonicity, the third-order constants and phono3py's three runs, in the learned potential, for S153 (64 atoms in the cell): 4,061 s on one H100 and 20 CPU cores, both shared with up to five other calculations.


